# A comparison of magnetic orders under pressure for S1: YMnCNO3

Its self-consistent runs. A gap that is reported also takes in k-points off these meshes
| Program | Functional | Cutoff (eV) | Cell | Å³/atom | k-points | Energy (eV) | Band edges on its mesh (eV) | Pressure (GPa) | Largest force (eV/Å) |
| --- | --- | --- | --- | --- | --- | --- | --- | --- | --- |
| Our DFT code | r2scan+rvv10 (spin) | 500 | Y4Mn4C4O12N4 | 12.362 | 61 | −40435.52063 | 8.8553 11.2520 | −0.382 | 0.0013 |
| Our DFT code | r2scan+rvv10 (spin) | 500 | Y4Mn4C4O12N4 | 12.486 | 61 | −40435.50034 | 8.7079 11.0936 | −1.294 | 0.0014 |
| Our DFT code | r2scan+rvv10 (spin) | 500 | Y4Mn4C4O12N4 | 12.486 | 61 | −40435.48549 | 8.6732 11.0939 | −1.575 | 0.0013 |
| Our DFT code | r2scan+rvv10 (spin) | 500 | Y4Mn4C4O12N4 | 12.486 | 61 | −40435.49469 | 8.6821 11.1141 | −1.614 | 0.0014 |
| Our DFT code | r2scan+rvv10 (spin) | 500 | Y4Mn4C4O12N4 | 12.362 | 61 | −40435.51205 | 8.8531 11.2426 | −0.210 | 0.0016 |
| Our DFT code | r2scan+rvv10 (spin) | 500 | Y4Mn4C4O12N4 | 12.362 | 61 | −40435.50964 | 8.8491 11.2418 | −0.297 | 0.0013 |
| Our DFT code | r2scan+rvv10 (spin) | 500 | Y4Mn4C4O12N4 | 12.362 | 61 | −40435.51443 | 8.8382 11.2377 | −0.491 | 0.0015 |
| Our DFT code | r2scan+rvv10 (spin) | 500 | Y4Mn4C4O12N4 | 12.117 | 61 | −40435.49214 | 9.1734 11.5549 | 1.759 | 0.0014 |
| Our DFT code | r2scan+rvv10 (spin) | 500 | Y4Mn4C4O12N4 | 12.612 | 61 | −40435.46102 | 8.5423 10.9433 | −2.311 | 0.0007 |
| Our DFT code | r2scan+rvv10 (spin) | 500 | Y4Mn4C4O12N4 | 12.117 | 61 | −40435.49220 | 9.1728 11.5541 | 1.753 | 0.0019 |
| Our DFT code | r2scan+rvv10 (spin) | 500 | Y4Mn4C4O12N4 | 12.612 | 61 | −40435.46099 | 8.5426 10.9441 | −2.309 | 0.0008 |
| Our DFT code | r2scan+rvv10 (spin) | 500 | Y4Mn4C4O12N4 | 12.117 | 61 | −40435.25487 | 9.5024 11.3162 | 2.232 | 0.2874 |
| Our DFT code | r2scan+rvv10 (spin) | 500 | Y4Mn4C4O12N4 | 12.362 | 61 | −40435.30139 | 9.1641 11.0890 | 0.056 | 0.2624 |
| Our DFT code | r2scan+rvv10 (spin) | 500 | Y4Mn4C4O12N4 | 12.612 | 61 | −40435.25706 | 8.8397 10.8593 | −1.905 | 0.2384 |
